# Tests for magnetic moments: K6CaPbSe4O12F2

The nominal charges in K6CaPbSe4O12F2 are K +1, Ca +2, Pb +2, Se +4, O -2 and F -1.

Our DFT code, spin-polarised r²SCAN, polymorph F2 (state F2-1), seeded moments: parallel (some lines and columns)
Crystal: 26 atoms, lattice volume = 440.914 Å³
Starting moments: Σ|m| = 26 μB on 26 of 26 sites
SCF iter   1: F=-53325.150953 eV  dr2=6.70e1  M=0.000 μB ∫|m|=3.803 μB
SCF iter   2: F=-53352.671875 eV  dr2=2.11e1  M=0.000 μB ∫|m|=2.758 μB
SCF iter  10: F=-53362.374239 eV  dr2=5.37e-5  M=0.000 μB ∫|m|=0.120 μB
SCF iter  18: F=-53362.374927 eV  dr2=9.60e-11  M=0.000 μB ∫|m|=0.000 μB
SCF converged after 18 iterations
Magnetization: 0.0000 μB (114.0000 up, 114.0000 down)
Absolute magnetization: 0.0000 μB (∫|ρ↑−ρ↓|, with the PAW one-centre terms)
E sigma→0 (E₀):  -53362.374927 eV

Our DFT code, spin-polarised r²SCAN, polymorph F2 (state F2-1), seeded moments: opposed 1 (some lines and columns)
Crystal: 26 atoms, lattice volume = 440.914 Å³
Starting moments: Σ|m| = 26 μB on 26 of 26 sites
SCF iter   1: F=-53323.578027 eV  dr2=6.80e1  M=0.000 μB ∫|m|=4.548 μB
SCF iter   2: F=-53352.517506 eV  dr2=2.09e1  M=0.000 μB ∫|m|=3.409 μB
SCF iter  10: F=-53362.374233 eV  dr2=8.93e-5  M=0.000 μB ∫|m|=0.110 μB
SCF iter  19: F=-53362.374927 eV  dr2=2.19e-11  M=0.000 μB ∫|m|=0.000 μB
SCF converged after 19 iterations
Magnetization: 0.0000 μB (114.0000 up, 114.0000 down)
Absolute magnetization: 0.0000 μB (∫|ρ↑−ρ↓|, with the PAW one-centre terms)
E sigma→0 (E₀):  -53362.374927 eV

Our DFT code, spin-polarised r²SCAN, polymorph F2 (state F2-1), seeded moments: opposed 2 (some lines and columns)
Crystal: 26 atoms, lattice volume = 440.914 Å³
Starting moments: Σ|m| = 26 μB on 26 of 26 sites
SCF iter   1: F=-53325.441679 eV  dr2=6.61e1  M=0.000 μB ∫|m|=4.228 μB
SCF iter   2: F=-53352.317639 eV  dr2=2.12e1  M=0.000 μB ∫|m|=3.270 μB
SCF iter  10: F=-53362.374472 eV  dr2=1.24e-4  M=0.000 μB ∫|m|=0.083 μB
SCF iter  19: F=-53362.374927 eV  dr2=2.01e-11  M=0.000 μB ∫|m|=0.000 μB
SCF converged after 19 iterations
Magnetization: 0.0000 μB (114.0000 up, 114.0000 down)
Absolute magnetization: 0.0000 μB (∫|ρ↑−ρ↓|, with the PAW one-centre terms)
E sigma→0 (E₀):  -53362.374927 eV

Our DFT code, spin-polarised r²SCAN, polymorph F3 (state F3-1), seeded moments: parallel (some lines and columns)
Crystal: 26 atoms, lattice volume = 437.038 Å³
Starting moments: Σ|m| = 26 μB on 26 of 26 sites
SCF iter   1: F=-53326.922022 eV  dr2=6.53e1  M=0.000 μB ∫|m|=3.771 μB
SCF iter   2: F=-53352.937338 eV  dr2=2.10e1  M=0.000 μB ∫|m|=2.751 μB
SCF iter  10: F=-53362.516246 eV  dr2=3.43e-5  M=0.000 μB ∫|m|=0.122 μB
SCF iter  18: F=-53362.516947 eV  dr2=5.41e-11  M=0.000 μB ∫|m|=0.000 μB
SCF converged after 18 iterations
Magnetization: 0.0000 μB (114.0000 up, 114.0000 down)
Absolute magnetization: 0.0000 μB (∫|ρ↑−ρ↓|, with the PAW one-centre terms)
E sigma→0 (E₀):  -53362.516947 eV

Our DFT code, spin-polarised r²SCAN, polymorph F3 (state F3-1), seeded moments: opposed 1 (some lines and columns)
Crystal: 26 atoms, lattice volume = 437.038 Å³
Starting moments: Σ|m| = 26 μB on 26 of 26 sites
SCF iter   1: F=-53325.581403 eV  dr2=6.60e1  M=0.000 μB ∫|m|=4.626 μB
SCF iter   2: F=-53352.749622 eV  dr2=2.08e1  M=0.000 μB ∫|m|=3.459 μB
SCF iter  10: F=-53362.516643 eV  dr2=7.68e-5  M=0.000 μB ∫|m|=0.068 μB
SCF iter  19: F=-53362.516947 eV  dr2=1.94e-11  M=0.000 μB ∫|m|=0.000 μB
SCF converged after 19 iterations
Magnetization: 0.0000 μB (114.0000 up, 114.0000 down)
Absolute magnetization: 0.0000 μB (∫|ρ↑−ρ↓|, with the PAW one-centre terms)
E sigma→0 (E₀):  -53362.516947 eV

Our DFT code, spin-polarised r²SCAN, polymorph F3 (state F3-1), seeded moments: opposed 2 (some lines and columns)
Crystal: 26 atoms, lattice volume = 437.038 Å³
Starting moments: Σ|m| = 26 μB on 26 of 26 sites
SCF iter   1: F=-53326.872148 eV  dr2=6.48e1  M=0.000 μB ∫|m|=4.142 μB
SCF iter   2: F=-53352.719606 eV  dr2=2.09e1  M=0.000 μB ∫|m|=3.200 μB
SCF iter  10: F=-53362.516607 eV  dr2=8.29e-5  M=0.000 μB ∫|m|=0.071 μB
SCF iter  19: F=-53362.516947 eV  dr2=1.78e-11  M=0.000 μB ∫|m|=0.000 μB
SCF converged after 19 iterations
Magnetization: 0.0000 μB (114.0000 up, 114.0000 down)
Absolute magnetization: 0.0000 μB (∫|ρ↑−ρ↓|, with the PAW one-centre terms)
E sigma→0 (E₀):  -53362.516947 eV
